# Powder patterns and thermal motion: Sm4Au3Br11, polymorph S8

DFT here is VASP in r²SCAN+rVV10.

The nominal charges in Sm4Au3Br11 are Sm +2, Au +1 and Br -1.

Conventional cell of polymorph S8 at 300 K, from DFT's static cell and the learned potential's expansion by zero-point and thermal motion together
| Space group | a (Å) | b | c | α (°) | β | γ |
| --- | --- | --- | --- | --- | --- | --- |
| P1 | 6.796 | 8.372 | 20.161 | 84.0 | 84.0 | 72.7 |

Its highest X-ray peaks from 2θ = 3.1° to 70°, simulated for a wavelength of 1.5406 Å and lines 0.12° wide, each given by the reflection that adds the most at its top
| h k l | d (Å) | 2θ (°) | Peak's height (highest = 100) |
| --- | --- | --- | --- |
| 0 0 1 | 19.990 | 4.42 | 100 |
| 0 0 2 | 9.995 | 8.84 | 22 |
| 1 0 0 | 6.470 | 13.68 | 16 |
| 1 0 −6 | 2.873 | 31.10 | 21 |
| 2 2 3 | 2.850 | 31.36 | 12 |
| 1 2 7 | 2.462 | 36.46 | 9 |

Mean square displacements in S8 at 300 K, in the learned potential (Å²)
| Br | Sm | Au |
| --- | --- | --- |
| 0.0180 | 0.0150 | 0.0221 |

Limits and warnings
Texture, absorption, anomalous scattering and diffuse scattering are left out.
The peaks' angles have no error bar, since the learned potential's relaxed structure is too far from DFT's for their lines to be compared.
The neutron pattern is the nuclei's alone, with no magnetic lines.
Neutrons are strongly absorbed by natural Sm, and that absorption is left out.
For these phonons DFT's structure of S8 was relaxed afresh in the learned potential, which changed it by −4.4% in volume and up to 0.37 Å in an atom's place. Only the thermal motion and expansion come from the result, which can differ from the search's structure too.
For Au in S8 48% of the rms force isn't harmonic at 600 K, so that element's motion is rough from there.
No separate long-range electric term is added to the phonons, so the splitting of longitudinal from transverse optical modes is missing at Γ and rough near it.
